# A search for the first reaction for S1: Mn3Sn2SO9

Its self-consistent runs, the preliminary ones and those for corrections included. Energies and band edges depend on the cutoff and k-points, and different programs and functionals share no zero
| Program | Functional | Cutoff (eV) | Cell | Å³/atom | k-points | Energy (eV) | Pressure (GPa) | Largest force (eV/Å) |
| --- | --- | --- | --- | --- | --- | --- | --- | --- |
| VASP | r2scan+rvv10 (spin) | 500 | Mn16O24 | 10.415 | 4 | −453.12808 |  | 4.1524 |
| VASP | r2scan+rvv10 (spin) | 600 | Mn16O24 | 10.373 | 4 | −480.54117 | −0.029 | 0.0261 |
| VASP | r2scan+rvv10 (spin) | 500 | Mn16O24 | 10.373 | 7 | −478.94469 |  | 0.3851 |
| VASP | r2scan+rvv10 (spin) | 500 | Mn16O24 | 10.373 | 7 | −480.37016 |  | 0.0351 |
| VASP | r2scan+rvv10 (spin) | 500 | Mn16O24 | 10.373 | 14 | −479.34915 |  | 0.3776 |
| VASP | r2scan+rvv10 (spin) | 600 | Mn16O24 | 10.334 | 10 | −479.89244 | −0.001 | 0.0186 |
| VASP | r2scan+rvv10 (spin) | 600 | Mn16O24 | 10.373 | 11 | −480.52871 | −0.056 | 0.0249 |
| VASP | r2scan+rvv10 (spin) | 600 | Mn16O24 | 10.334 | 21 | −479.89214 | 0.018 | 0.0180 |
| VASP | r2scan+rvv10 (spin) | 500 | Mn1S2 | 19.612 | 17 | −34.07931 |  | 0.0379 |
| VASP | r2scan+rvv10 (spin) | 600 | Mn1S2 | 18.336 | 17 | −34.11608 | −0.089 | 0.0013 |
| VASP | r2scan+rvv10 (spin) | 600 | Mn1S2 | 18.296 | 24 | −34.11694 | 0.001 | 0.0048 |
| VASP | r2scan+rvv10 (spin) | 600 | Mn1S2 | 18.296 | 69 | −34.12774 | −0.049 | 0.0078 |
| VASP | r2scan+rvv10 (spin) | 500 | Mn2S4 | 18.296 | 34 | −68.14546 |  | 0.1055 |
| VASP | r2scan+rvv10 (spin) | 500 | Mn1S2 | 18.296 | 29 | −34.11404 |  | 0.0067 |
| VASP | r2scan+rvv10 (spin) | 500 | Mn1S2 | 18.296 | 28 | −34.11141 |  | 0.0088 |
| VASP | r2scan+rvv10 (spin) | 500 | Mn2S4 | 18.296 | 16 | −68.22315 |  | 0.0239 |
| VASP | r2scan+rvv10 (spin) | 500 | Mn2S4 | 18.296 | 36 | −68.14168 |  | 0.1007 |
| VASP | r2scan+rvv10 (spin) | 500 | Mn4S8 | 18.296 | 8 | −136.44601 |  | 0.0182 |
| VASP | r2scan+rvv10 (spin) | 600 | Mn1S2 | 18.296 | 56 | −34.12763 | −0.041 | 0.0070 |
| VASP | r2scan+rvv10 (spin) | 500 | Mn1S2 | 19.612 | 54 | −34.09372 |  | 0.0431 |
| VASP | r2scan+rvv10 (spin) | 500 | Mn2S4 | 19.612 | 92 | −68.11306 |  | 0.1629 |
| VASP | r2scan+rvv10 (spin) | 500 | Mn1S2 | 19.612 | 69 | −34.09368 |  | 0.0434 |
| VASP | r2scan+rvv10 (spin) | 500 | Sn2O4 | 12.091 | 15 | −83.33456 |  | 0.0493 |
| VASP | r2scan+rvv10 | 600 | Sn2O4 | 12.022 | 12 | −83.33614 | −0.017 | 0.0026 |
| VASP | r2scan+rvv10 | 600 | Sn2O4 | 12.022 | 42 | −83.34061 | 0.068 | 0.0047 |
| VASP | r2scan+rvv10 (spin) | 500 | Mn4S4O16 | 12.329 | 9 | −229.85658 |  | 0.2133 |
| VASP | r2scan+rvv10 (spin) | 600 | Mn4S4O16 | 12.118 | 6 | −230.04717 | −0.018 | 0.0132 |
| VASP | r2scan+rvv10 (spin) | 500 | Mn4S4O16 | 12.118 | 9 | −229.92734 |  | 0.0521 |
| VASP | r2scan+rvv10 (spin) | 500 | Mn4S4O16 | 12.118 | 9 | −229.89858 |  | 0.0365 |
| VASP | r2scan+rvv10 (spin) | 500 | Mn4S4O16 | 12.118 | 9 | −229.91688 |  | 0.0459 |
| VASP | r2scan+rvv10 (spin) | 500 | Mn4S4O16 | 12.118 | 9 | −229.94240 |  | 0.0603 |
| VASP | r2scan+rvv10 (spin) | 600 | Mn4S4O16 | 12.118 | 24 | −230.09184 | −0.092 | 0.0395 |
| VASP | r2scan+rvv10 | 600 | O1H2 | 650.000 | 1 | −15.06425 | −0.002 | 0.0013 |
| VASP | r2scan+rvv10 | 600 | O1H2 | 650.000 | 1 | −15.06427 | −0.002 | 0.0012 |
| VASP | r2scan+rvv10 (spin) | 500 | H24O12 | 7.553 | 6 | −189.25167 |  | 0.1471 |
| VASP | r2scan+rvv10 | 600 | H24O12 | 7.623 | 6 | −189.36404 | 0.038 | 0.0118 |
| VASP | r2scan+rvv10 | 600 | H24O12 | 7.623 | 16 | −189.36405 | −0.232 | 0.0119 |
| VASP | r2scan+rvv10 (spin) | 500 | H24O12 | 7.799 | 6 | −189.14530 |  | 0.1302 |
| VASP | r2scan+rvv10 | 600 | H24O12 | 7.701 | 6 | −189.29032 | 0.011 | 0.0062 |
| VASP | r2scan+rvv10 | 600 | H24O12 | 7.701 | 18 | −189.29003 | −0.193 | 0.0065 |
| VASP | r2scan+rvv10 (spin) | 500 | H8O4 | 6.227 | 12 | −63.04217 |  | 0.1829 |
| VASP | r2scan+rvv10 | 600 | H8O4 | 6.064 | 12 | −63.09340 | 0.126 | 0.0226 |
| VASP | r2scan+rvv10 | 600 | H8O4 | 6.064 | 40 | −63.09294 | −0.169 | 0.0225 |
| VASP | r2scan+rvv10 (spin) | 500 | H4O8Mn4 | 8.475 | 15 | −151.80879 |  | 0.1073 |
| VASP | r2scan+rvv10 (spin) | 600 | H4O8Mn4 | 8.395 | 15 | −151.87555 | −0.057 | 0.0218 |
| VASP | r2scan+rvv10 (spin) | 600 | H4O8Mn4 | 8.395 | 64 | −151.87566 | −0.062 | 0.0228 |
| VASP | r2scan+rvv10 (spin) | 500 | H4O8Mn4 | 8.395 | 26 | −151.88794 |  | 0.2037 |
| VASP | r2scan+rvv10 (spin) | 500 | H4O8Mn4 | 8.395 | 26 | −151.82260 |  | 0.0434 |
| VASP | r2scan+rvv10 (spin) | 500 | H4O8Mn4 | 8.395 | 26 | −152.07689 |  | 0.2802 |
| VASP | r2scan+rvv10 (spin) | 500 | H8O16Mn8 | 8.395 | 19 | −304.15581 |  | 0.3482 |
| VASP | r2scan+rvv10 (spin) | 500 | H4O8Mn4 | 8.395 | 28 | −151.82282 |  | 0.0428 |
| VASP | r2scan+rvv10 (spin) | 600 | H4O8Mn4 | 8.319 | 10 | −152.15765 | −0.094 | 0.0392 |
| VASP | r2scan+rvv10 (spin) | 600 | H8O16Mn8 | 8.313 | 10 | −304.31231 | 0.125 | 0.0066 |
| VASP | r2scan+rvv10 (spin) | 500 | Sn12O24 | 12.013 | 6 | −499.65001 |  | 0.0407 |
| VASP | r2scan+rvv10 | 600 | Sn12O24 | 11.934 | 6 | −499.66321 | 0.077 | 0.0116 |
| VASP | r2scan+rvv10 | 600 | Sn12O24 | 11.934 | 18 | −499.67825 | 0.056 | 0.0099 |
| VASP | r2scan+rvv10 (spin) | 500 | Mn4H24S4O24 | 9.390 | 6 | −360.95871 |  | 17.2062 |
| VASP | r2scan+rvv10 (spin) | 600 | Mn4H24S4O24 | 9.467 | 6 | −382.64009 | −0.334 | 0.3216 |
| VASP | r2scan+rvv10 (spin) | 600 | Mn4H24S4O24 | 8.969 | 5 | −384.47471 | 0.001 | 0.0277 |
| VASP | r2scan+rvv10 (spin) | 500 | Mn4H24S4O24 | 8.969 | 6 | −384.26926 |  | 0.0816 |
| VASP | r2scan+rvv10 (spin) | 500 | Mn4H24S4O24 | 8.969 | 6 | −384.25920 |  | 0.0833 |
| VASP | r2scan+rvv10 (spin) | 500 | Mn4H24S4O24 | 8.969 | 6 | −384.27241 |  | 0.0830 |
| VASP | r2scan+rvv10 (spin) | 600 | Mn4H24S4O24 | 8.969 | 16 | −384.48763 | −0.134 | 0.0276 |
| VASP | r2scan+rvv10 (spin) | 500 | Mn4H24S4O24 | 9.390 | 16 | −360.95819 |  | 17.2051 |
| VASP | r2scan+rvv10 (spin) | 500 | Mn4H24S4O24 | 9.390 | 16 | −360.97121 |  | 17.2061 |
| VASP | r2scan+rvv10 (spin) | 500 | Mn4H24S4O24 | 9.390 | 16 | −360.95761 |  | 17.2062 |
| VASP | r2scan+rvv10 (spin) | 600 | Mn4H24S4O24 | 9.477 | 6 | −382.71486 | −0.497 | 0.4277 |
| VASP | r2scan+rvv10 (spin) | 600 | Mn4H24S4O24 | 8.963 | 5 | −384.48463 | 0.062 | 0.0380 |
| VASP | r2scan+rvv10 (spin) | 500 | Mn2H4S2O10 | 10.570 | 12 | −146.87139 |  | 0.2658 |
| VASP | r2scan+rvv10 (spin) | 600 | Mn2H4S2O10 | 10.367 | 8 | −146.99800 | −0.026 | 0.0054 |
| VASP | r2scan+rvv10 (spin) | 500 | Mn2H4S2O10 | 10.367 | 12 | −146.93332 |  | 0.0998 |
| VASP | r2scan+rvv10 (spin) | 500 | Mn2H4S2O10 | 10.367 | 12 | −146.91710 |  | 0.0698 |
| VASP | r2scan+rvv10 (spin) | 500 | Mn4H8S4O20 | 10.367 | 8 | −293.89164 |  | 0.0988 |
| VASP | r2scan+rvv10 (spin) | 500 | Mn4H8S4O20 | 10.367 | 8 | −293.86259 |  | 0.0694 |
| VASP | r2scan+rvv10 (spin) | 600 | Mn2H4S2O10 | 10.367 | 44 | −147.01503 | −0.162 | 0.0303 |
| VASP | r2scan+rvv10 (spin) | 500 | Mn6O8 | 11.164 | 8 | −171.78652 |  | 0.0314 |
| VASP | r2scan+rvv10 (spin) | 600 | Mn6O8 | 11.203 | 8 | −171.84265 | −0.045 | 0.0087 |
| VASP | r2scan+rvv10 (spin) | 600 | Mn6O8 | 11.203 | 21 | −171.84266 | −0.047 | 0.0091 |
| VASP | r2scan+rvv10 (spin) | 500 | Mn6O8 | 11.203 | 12 | −172.09129 |  | 0.2439 |
| VASP | r2scan+rvv10 (spin) | 500 | Mn6O8 | 11.203 | 12 | −171.78901 |  | 0.0216 |
| VASP | r2scan+rvv10 (spin) | 500 | Mn6O8 | 11.203 | 12 | −172.17919 |  | 0.1268 |
| VASP | r2scan+rvv10 (spin) | 500 | Mn6O8 | 11.203 | 18 | −172.27455 |  | 0.2001 |
| VASP | r2scan+rvv10 (spin) | 600 | Mn6O8 | 11.008 | 8 | −172.36943 | 0.025 | 0.0119 |
